# A search for surface states for RbTlV2Cl6: KRbTlV3Cl9

Its self-consistent runs, the preliminary ones and those for corrections included. Energies and band edges depend on the cutoff and k-points, and different programs and functionals share no zero. A gap that is reported also takes in k-points off these meshes
| Program | Functional | Cutoff (eV) | Cell | Å³/atom | k-points | Energy (eV) | Band edges on its mesh (eV) | Pressure (GPa) | Largest force (eV/Å) |
| --- | --- | --- | --- | --- | --- | --- | --- | --- | --- |
| Our DFT code | r2scan+rvv10 (spin) | 500 | Rb2Tl2V4Cl12 | 25.162 | 10 | −54158.48730 | 5.8011 8.1407 | −0.690 | 0.0299 |
| Our DFT code | r2scan+rvv10 (spin) | 500 | Rb2Tl2V4Cl12 | 25.162 | 28 | −54158.48726 | 5.8011 8.0979 | −0.690 | 0.0299 |
| Our DFT code | r2scan+rvv10 (spin) | 500 | Rb2Tl2V4Cl12 | 25.162 | 28 | −54158.48726 | 5.8011 8.0979 |  |  |
| Our DFT code | r2scan+rvv10 (spin) | 500 | Rb4Tl4Cl24V8 | 54.605 | 4 | −108314.88976 | 0.3465 2.7074 | −0.285 | 0.0138 |
| Our DFT code | r2scan+rvv10 (spin) | 500 | Rb4Tl4Cl24V8 | 54.605 | 6 | −108314.88958 | 0.3464 2.6474 | −0.285 | 0.0136 |
| Our DFT code | r2scan+rvv10 (spin) | 500 | Rb2Tl2V4Cl12 | 25.162 | 22 | −54158.48725 | 5.8011 8.1137 | −0.690 | 0.0299 |
| Our DFT code | r2scan+rvv10 (spin) | 500 | Tl2Cl12V4Rb2 | 54.844 | 4 | −54157.42567 | 0.1133 2.5023 | −0.366 | 0.0112 |
| Our DFT code | r2scan+rvv10 (spin) | 500 | Tl2Cl12V4Rb2 | 54.844 | 6 | −54157.42545 | 0.1131 2.4290 | −0.366 | 0.0111 |
| Our DFT code | r2scan+rvv10 (spin) | 500 | Rb2Tl2V4Cl12 | 25.162 | 14 | −54158.48753 | 5.8011 8.1406 | −0.691 | 0.0300 |
| Our DFT code | r2scan+rvv10 (spin) | 500 | Cl24Rb4Tl4V8 | 53.966 | 4 | −108314.65171 | 0.2881 2.4520 | −0.206 | 0.0160 |
| Our DFT code | r2scan+rvv10 (spin) | 500 | Cl24Rb4Tl4V8 | 53.966 | 6 | −108314.65149 | 0.2879 2.3886 | −0.206 | 0.0160 |
| Our DFT code | r2scan+rvv10 (spin) | 500 | Rb2Tl2V4Cl12 | 25.162 | 18 | −54158.48724 | 5.8011 8.0979 | −0.690 | 0.0299 |
| Our DFT code | r2scan+rvv10 (spin) | 500 | Tl4Cl24V8Rb4 | 40.003 | 4 | −108315.90414 | 1.9269 4.2300 | −0.467 | 0.0310 |
| Our DFT code | r2scan+rvv10 (spin) | 500 | Tl4Cl24V8Rb4 | 40.003 | 6 | −108315.90374 | 1.9268 4.1826 | −0.467 | 0.0310 |
| Our DFT code | r2scan+rvv10 (spin) | 500 | Rb2Tl2V4Cl12 | 25.162 | 8 | −54158.48765 | 5.8011 8.1638 | −0.691 | 0.0300 |
